# A search for hops corrected by DFT for S1: CsZnCuF4

Its self-consistent runs
| Program | Functional | Cutoff (eV) | Cell | Å³/atom | k-points | Energy (eV) | Pressure (GPa) | Largest force (eV/Å) |
| --- | --- | --- | --- | --- | --- | --- | --- | --- |
| VASP | r2scan+rvv10 (charge -1) | 600 | Cs8Cu7Zn8F32 | 16.380 | 1 | −570.02746 | 1.729 | 0.4033 |
| VASP | r2scan+rvv10 (charge -1) | 600 | Cs8Cu7Zn8F32 | 16.380 | 1 | −570.12008 | 1.372 | 0.0411 |
| VASP | r2scan+rvv10 (charge -1) | 600 | Cs8Cu7Zn8F32 | 16.380 | 1 | −570.08144 | 1.982 | 0.5444 |
| VASP | r2scan+rvv10 (charge -1) | 600 | Cs8Cu7Zn8F32 | 16.380 | 1 | −570.19302 | 1.579 | 0.0742 |
| VASP | r2scan+rvv10 (charge -1) | 600 | Cs8Cu7Zn8F32 | 16.380 | 1 | −569.57034 | 1.261 | 0.5952 |
| VASP | r2scan+rvv10 (charge -1) | 600 | Cs8Cu7Zn8F32 | 16.380 | 1 | −569.67645 | 1.007 | 0.5667 |
| VASP | r2scan+rvv10 (charge -1) | 600 | Cs8Cu7Zn8F32 | 16.380 | 1 | −569.67953 | 1.016 | 0.2211 |
| VASP | r2scan+rvv10 (charge -1) | 600 | Cs8Cu7Zn8F32 | 16.380 | 1 | −569.70807 | 0.976 | 0.1730 |
| VASP | r2scan+rvv10 (charge -1) | 600 | Cs8Cu7Zn8F32 | 16.380 | 1 | −569.70493 | 1.460 | 0.5191 |
| VASP | r2scan+rvv10 (charge -1) | 600 | Cs8Cu7Zn8F32 | 16.380 | 1 | −569.82550 | 1.119 | 0.1598 |
| VASP | r2scan+rvv10 (charge -1) | 600 | Cs8Cu7Zn8F32 | 16.380 | 1 | −569.60957 | 1.540 | 0.4598 |
| VASP | r2scan+rvv10 (charge -1) | 600 | Cs8Cu7Zn8F32 | 16.380 | 1 | −569.69392 | 1.182 | 0.1221 |
| VASP | r2scan+rvv10 (charge -1) | 600 | Cs8Cu7Zn8F32 | 16.380 | 1 | −569.70799 | 1.214 | 0.1584 |
| VASP | r2scan+rvv10 (charge -1) | 600 | Cs8Cu7Zn8F32 | 16.380 | 1 | −569.54016 | 1.332 | 0.5140 |
| VASP | r2scan+rvv10 (charge -1) | 600 | Cs8Cu7Zn8F32 | 16.380 | 1 | −569.62646 | 0.947 | 0.1846 |
| VASP | r2scan+rvv10 (charge -1) | 600 | Cs8Cu7Zn8F32 | 16.380 | 1 | −569.64366 | 1.044 | 0.2307 |
| VASP | r2scan+rvv10 (charge -1) | 600 | Cs8Cu7Zn8F32 | 16.380 | 1 | −569.66909 | 1.616 | 0.5131 |
| VASP | r2scan+rvv10 (charge -1) | 600 | Cs8Cu7Zn8F32 | 16.380 | 1 | −569.77030 | 1.254 | 0.1029 |
| VASP | r2scan+rvv10 (charge -1) | 600 | Cs8Cu7Zn8F32 | 16.380 | 1 | −569.77061 | 1.234 | 0.2392 |
